# Thermal conductivity of the lattice: SrMnAg2I8, polymorph S3

The nominal charges in SrMnAg2I8 are Sr +2, Mn +4, Ag +1 and I -1.

Thermal conductivity of the lattice of polymorph S3, from three-phonon and isotope scattering in the learned potential (phono3py, relaxation times, with the terms between branches)
| T (K) | Mean over directions (W/(m K)) | Share from coherence between branches |
| --- | --- | --- |
| 100 | 0.248 | 40% |
| 200 | 0.205 | 63% |
| 300 | 0.194 | 74% |
| 600 | 0.187 | 86% |
| 900 | 0.187 | 91% |

At 300 K, in W/(m K)
| Mean | Error bar | Along a | Along b | Along c | Mean with 30 nm grains |
| --- | --- | --- | --- | --- | --- |
| 0.194 | ±0.009 | 0.289 | 0.114 | 0.180 | 0.192 |

Sources of the error bar of S3, added in quadrature
| Source | Arithmetic | Change (W/(m K)) |
| --- | --- | --- |
| Mesh, carried on to an endless one | (0.194 − 0.190)/(∛(252/80) − 1) | 0.009 |
| Range of the constants | 0.191 − 0.190 | 0.001 |

Diffusivity κ/C and effusivity √(κC) of S3, from the mean conductivity and the harmonic heat capacity
| T (K) | κ (W/(m K)) | C (MJ/(m³ K)) | Diffusivity (mm²/s) | Effusivity (W √s/(m² K)) |
| --- | --- | --- | --- | --- |
| 100 | 0.248 | 1.01 | 0.246 | 500 |
| 300 | 0.194 | 1.13 | 0.171 | 470 |
| 600 | 0.187 | 1.15 | 0.163 | 460 |

The modes of S3 at 300 K, with medians weighted by the heat carried as particles
| Median frequency (THz) | Speed (km/s) | Lifetime (ps) | Mean free path (nm) |
| --- | --- | --- | --- |
| 0.9 | 0.58 | 1.5 | 0.77 |

Anharmonicity of S3
| T (K) | Width ÷ frequency, capped at 100%, mean by heat capacity | Heat capacity in overdamped modes | Anharmonic share of the rms force |
| --- | --- | --- | --- |
| 100 | 4.1% | 0.0% | 25% |
| 300 | 12.0% | 0.3% | 43% |
| 600 | 23.6% | 0.8% | 61% |

Limits and warnings
The bar is the mean's alone, and covers the mesh and the range of the third-order constants, but those constants weren't tested against DFT for S3. It doesn't cover the harmonic supercell's size, four-phonon scattering, the shift of frequencies with temperature or defects, which may matter more.
In S3 the modes' widths at 300 K average 12% of their frequencies, counting none as over 100%, and modes wider than their frequency hold 0.3% of the heat capacity. The theory takes the widths to be small, so the value is far rougher than its bar.
With the force constants interpolated between the supercell's own wave vectors, S3 has imaginary modes down to 0.09i THz, which are left out of any sum that meets them. At q = (−1/44, 3/44, −3/22) in the conventional cell's reciprocal axes, interpolation gives 0.09i THz, and a supercell that holds that wave vector gives 0.09 THz. So that mode is an artefact of the interpolation.
The potential has no spins, so magnetic order, its heat capacity and its coupling to the lattice are left out.
In S3 43% of the rms force at 300 K isn't harmonic, so its values at that temperature and above are rough.
No separate long-range electric term is added to the phonons, so the splitting of longitudinal from transverse optical modes is missing at Γ and rough near it.
The values are for a perfect crystal, and assume that the phase survives at each temperature.

Wall time and hardware
The test of anharmonicity, the third-order constants and phono3py's three runs, in the learned potential, for S3 (24 atoms in the cell): 494 s on one H100 and 20 CPU cores, both shared with up to five other calculations.


